# Thermoelectric transport: Ti2Si3Se9O, polymorph S2

The nominal charges in Ti2Si3Se9O are Ti +4, Si +4, Se -2 and O -2.

Seebeck coefficient from the bands alone at 300 K, by net doping, for S2 with a gap of 0.80 eV, in μV/K (VASP, r²SCAN without spin–orbit coupling; BoltzTraP2; ± is the largest change with a tenth of the k-points left out)
| State | Carriers | 10¹⁸ per cm³ | 10¹⁹ | 10²⁰ | 10¹⁹, with the rate following the density of states |
| --- | --- | --- | --- | --- | --- |
| S2 | holes | +553 | +354 ± 1 | +156 | +352 |
| S2 | electrons | −511 | −310 ± 1 | −97 | −340 |

No power factor or zT
Neither is given for holes and electrons, since their scattering wasn't calculated.
